# Powder patterns and thermal motion: LaYb2Ge3F19, polymorph S16

DFT here is VASP in r²SCAN+rVV10.

The nominal charges in LaYb2Ge3F19 are La +3, Yb +2, Ge +4 and F -1.

Conventional cell of polymorph S16 at 300 K, from DFT's static cell and the learned potential's expansion by zero-point and thermal motion together
| Space group | a (Å) | b | c | α (°) | β | γ |
| --- | --- | --- | --- | --- | --- | --- |
| Pc | 7.865 | 5.439 | 16.645 | 90.0 | 94.8 | 90.0 |

Its highest X-ray peaks from 2θ = 3.1° to 70°, simulated for a wavelength of 1.5406 Å and lines 0.12° wide, each given by the reflection that adds the most at its top, and how far the learned potential's own cell would shift that
| h k l | d (Å) | 2θ (°) | Peak's height (highest = 100) | Shift in 2θ (°) |
| --- | --- | --- | --- | --- |
| 1 0 2 | 5.471 | 16.19 | 17 | −0.13 |
| 0 1 3 | 3.877 | 22.92 | 100 | −0.23 |
| 2 0 −2 | 3.664 | 24.27 | 23 | 0.04 |
| 1 1 −3 | 3.560 | 24.99 | 26 | −0.16 |
| 2 1 −1 | 3.163 | 28.19 | 21 | 0.01 |
| 2 1 1 | 3.084 | 28.93 | 32 | −0.04 |

Mean square displacements in S16 at 300 K, in the learned potential (Å²)
| F | Ge | La | Yb |
| --- | --- | --- | --- |
| 0.0170 | 0.0091 | 0.0084 | 0.0074 |

Limits and warnings
Texture, absorption, anomalous scattering and diffuse scattering are left out.
The neutron pattern is the nuclei's alone, with no magnetic lines.
In S16 52% of the rms force at 600 K isn't harmonic, so its values at that temperature and above are rough.
For La in S16 43% of the rms force isn't harmonic at 300 K, so that element's motion is rough from there.
No separate long-range electric term is added to the phonons, so the splitting of longitudinal from transverse optical modes is missing at Γ and rough near it.


The expansion behind the warm cell proved to hang on the size of the strains used to find it, so that cell and its lines' angles
  are rough.